# Phonons of Cu15Si4 in DFT: Zn4Cu5Si2

Calculated with VASP (r²SCAN+rVV10) and phonopy.

## The displacements

| Run | Atom | Displacement (Å) | Energy above the undisplaced cell (meV) | Restoring force over displacement (eV/Å²) | Electronic steps |
| --- | --- | --- | --- | --- | --- |
| 1 | Si 1 | 0.0000 0.0000 0.0200 | 1.97 | 9.141 | 12 |
| 2 | Cu 17 | 0.0000 0.0141 0.0141 | 1.76 | 8.522 | 12 |
| 3 | Cu 29 | 0.0000 0.0000 0.0200 | 1.65 | 8.270 | 12 |
| 4 | Cu 29 | 0.0000 0.0200 0.0000 | 1.29 | 6.029 | 14 |
| 5 | Cu 29 | −0.0200 0.0000 0.0000 | 1.06 | 7.136 | 12 |
| 6 | Si 1 | 0.0000 0.0000 −0.0200 | 1.78 | 9.137 | 14 |
| 7 | Cu 17 | 0.0000 −0.0141 −0.0141 | 1.77 | 8.600 | 14 |
| 8 | Cu 29 | 0.0000 0.0000 −0.0200 | 1.64 | 7.880 | 12 |
| 9 | Cu 29 | 0.0000 −0.0200 0.0000 | 1.36 | 6.639 | 12 |
| 10 | Cu 29 | 0.0200 0.0000 0.0000 | 1.80 | 6.937 | 12 |

## The run that the report quotes

```
DAV:   6    -0.778784661847E+03    0.73933E-03   -0.25436E-02 13776   0.149E+00    0.629E-01
DAV:   7    -0.778784978028E+03   -0.31618E-03   -0.14453E-02 21512   0.500E-01    0.382E-01
DAV:   8    -0.778784847555E+03    0.13047E-03   -0.23456E-03 14088   0.320E-01    0.896E-02
DAV:   9    -0.778784799473E+03    0.48082E-04   -0.44741E-04 13728   0.218E-01    0.983E-02
DAV:  10    -0.778784805475E+03   -0.60025E-05   -0.33943E-04 13344   0.148E-01    0.501E-02
DAV:  11    -0.778784811243E+03   -0.57678E-05   -0.95956E-05 19984   0.359E-02    0.314E-02
DAV:  12    -0.778784810318E+03    0.92475E-06   -0.10640E-05 10160   0.112E-02
   1 F= -.77878481E+03 E0= -.77874095E+03  d E =-.877285E-01
```

```
  FREE ENERGIE OF THE ION-ELECTRON SYSTEM (eV)
  ---------------------------------------------------
  free  energy   TOTEN  =      -778.78481032 eV

  energy  without entropy=     -778.69708186  energy(sigma->0) =     -778.74094609
 POSITION                                       TOTAL-FORCE (eV/Angst)
 -----------------------------------------------------------------------------------
     -5.21211      9.15137      5.23211        -0.003132     -0.004842     -0.186818
     -0.42428      4.36355      0.42428         0.004589      0.004632     -0.004385
     -6.75746      6.75746      1.96963        -0.002230      0.006837      0.007477
     -1.96963      1.96963      6.75746        -0.002146      0.005747      0.004534
     -7.60603      2.81820      6.75746         0.002487     -0.002236      0.004541
     -2.81820      7.60603      1.96963         0.001424     -0.002367      0.007524
     -6.75746      2.81820      2.81820        -0.002663     -0.006839     -0.002026
     -1.96963      7.60603      7.60603        -0.001282     -0.005740     -0.002098
     -0.42428      5.21211      4.36355         0.003984     -0.003817      0.004199
     -5.21211      0.42428      9.15137         0.004065     -0.001222      0.012784
     -9.15137      0.42428      0.42428        -0.003922     -0.003965     -0.004708
     -4.36355      5.21211      5.21211        -0.003518     -0.004024     -0.005456
     -4.36355      4.36355      9.15137        -0.003709      0.003817      0.004062
     -9.15137      9.15137      4.36355        -0.001307      0.003621      0.004162
     -2.81820      1.96963      2.81820         0.000598      0.001834     -0.001025
     -7.60603      6.75746      7.60603         0.000445      0.001669     -0.001079
     -7.18174      1.19696      4.78783         0.003571     -0.002963      0.001682
     -2.39391      5.98479      0.00000        -0.000016     -0.000125      0.000484
     -8.37870      4.78783      2.39391        -0.000734     -0.000483      0.000455
     -3.59087      0.00000      7.18174         0.010973      0.002691      0.011706
     -5.98479      4.78783      7.18174         0.000096     -0.000252     -0.000043
     -1.19696      0.00000      2.39391         0.001244     -0.000069     -0.000217
     -4.78783      2.39391      1.19696         0.000538      0.000511     -0.000494
      0.00000      7.18174      5.98479         0.000295      0.000454      0.000394
     -4.78783      7.18174      3.59087        -0.002074      0.010072      0.007790
      0.00000      2.39391      8.37870        -0.000099     -0.000165      0.000299
     -2.39391      3.59087      4.78783         0.000237      0.000231      0.000280
     -7.18174      8.37870      0.00000         0.000567     -0.000320     -0.001166
     -0.83558      3.46953      2.76540        -0.017434     -0.002702      0.001402
     -5.62341      8.25736      7.55323        -0.023534     -0.013821      0.026993
     -1.07562      1.55833      4.41635         0.002428     -0.017699     -0.000917
     -5.86345      6.34616      9.20418         0.002552     -0.016664     -0.001220
     -8.50003      3.22950      4.41634        -0.002434      0.017968     -0.001006
     -3.71220      8.01732      9.20417        -0.001955      0.017066      0.000386
     -6.34616      5.15932      3.71220         0.017566      0.002563      0.003135
     -1.55833      0.37149      8.50003         0.016592      0.000772      0.001775
     -6.34616      4.41634      1.07562         0.017797     -0.001538     -0.002491
     -1.55833      9.20417      5.86345         0.017499     -0.000925     -0.003366
     -5.15931      8.50004      1.55833        -0.000668      0.003691     -0.013301
     -0.37148      3.71221      6.34616        -0.001109      0.002749     -0.017434
     -4.41634      3.71220      3.22950         0.000959      0.002690      0.017931
     -9.20417      8.50003      8.01732         0.000940      0.002562      0.017527
     -2.76540      5.62341      3.46954        -0.001049      0.018011     -0.002170
     -7.55323      0.83558      8.25737        -0.002106      0.018463     -0.000622
     -8.25737      2.76540      0.83558         0.002209      0.001083      0.018003
     -3.46954      7.55323      5.62341         0.010834     -0.006938      0.016284
     -6.81026      0.83558      1.31829         0.001512      0.016505      0.005944
     -2.02243      5.62341      6.10612         0.000803      0.018253      0.002650
     -3.46953      2.02243      8.74007         0.002613     -0.001003     -0.016623
     -8.25736      6.81026      3.95224         0.002980     -0.000884     -0.017328
     -6.81026      8.74008      3.46953         0.032188     -0.009533      0.027147
     -2.02243      3.95225      8.25736         0.000878     -0.018185     -0.002287
     -6.10612      2.76540      8.74008        -0.002402      0.000633     -0.017974
     -1.31830      7.55323      3.95225        -0.002933      0.000872     -0.017336
     -6.10612      6.81026      5.62341        -0.004137     -0.004510      0.017770
     -1.31829      2.02243      0.83558        -0.002709     -0.001149      0.017927
     -7.55323      8.74007      6.10612        -0.009973     -0.019429      0.004728
     -2.76540      3.95224      1.31830        -0.001398     -0.017835      0.002827
     -8.74008      1.31829      2.76540         0.018297      0.002115      0.002045
     -3.95225      6.10612      7.55323         0.018293      0.000349      0.002431
     -0.83559      6.10612      2.02243        -0.017211      0.002091     -0.000966
     -5.62342      1.31830      6.81026        -0.025468      0.037167      0.026597
     -3.95225      3.46954      6.81026         0.017755     -0.001081     -0.000472
     -8.74008      8.25737      2.02243         0.016954     -0.002817     -0.001798
     -8.50004      6.34617      0.37148        -0.002923     -0.017873      0.001914
     -3.71221      1.55834      5.15931        -0.002238     -0.016914      0.000163
     -8.01733      4.41635      8.50004        -0.017552     -0.001132      0.002919
     -3.22950      9.20418      3.71221        -0.038424     -0.002723      0.015158
     -5.15932      1.07562      3.22950        -0.002094     -0.022326      0.040473
     -0.37149      5.86345      8.01732        -0.001005     -0.003077      0.017987
     -5.86345      3.22950      5.15932         0.002399      0.017704      0.000385
     -1.07562      8.01732      0.37149         0.002515      0.017341      0.001242
     -3.22949      0.37148      1.07562        -0.018085      0.001060     -0.001692
     -8.01732      5.15931      5.86345        -0.016615      0.001373     -0.002559
     -9.20418      1.07562      6.34617        -0.000552     -0.002004     -0.016994
     -4.41635      5.86345      1.55834         0.001167     -0.003007     -0.018046
 -----------------------------------------------------------------------------------
    total drift:                               -0.000156      0.000112      0.000446
```

## Frequencies at the wave vectors that the supercell holds, in THz

(0.500, 0.500, 0.500): 1.24 1.24 2.37 2.37 2.37 2.37 2.37 2.37 2.51 2.51 2.51 2.51 2.75 2.75 2.75 2.75 2.75 2.75 3.20 3.20 3.20 3.20 3.20 3.20 3.48 3.48 3.90 3.90 3.90 3.90 3.90 3.90 3.92 3.92 3.92 3.92 4.29 4.29 4.29 4.29 4.29 4.29 4.85 4.85 4.85 4.85 4.85 4.85 4.99 4.99 4.99 4.99 5.21 5.21 5.21 5.21 5.21 5.21 5.77 5.77 5.83 5.83 5.83 5.83 5.83 5.83 6.08 6.08 6.08 6.08 6.17 6.17 6.17 6.17 6.17 6.17 6.93 6.93 6.93 6.93 6.93 6.93 7.25 7.25 7.25 7.25 7.25 7.25 7.79 7.79 8.98 8.98 9.11 9.11 9.11 9.11 9.11 9.11 9.54 9.54 9.54 9.54 9.81 9.81 9.81 9.81 9.81 9.81 10.02 10.02 10.02 10.02 10.02 10.02
